# A search for the easiest hydrolysis for S1: Mg3TeI10

Its self-consistent runs, the preliminary ones and those for corrections included. Energies and band edges depend on the cutoff and k-points, and different programs and functionals share no zero
| Program | Functional | Cutoff (eV) | Cell | Å³/atom | k-points | Energy (eV) | Pressure (GPa) | Largest force (eV/Å) |
| --- | --- | --- | --- | --- | --- | --- | --- | --- |
| VASP | r2scan+rvv10 (spin) | 500 | Mg1I2 | 36.276 | 12 | −56.35275 |  | 0.0445 |
| VASP | r2scan+rvv10 | 600 | Mg1I2 | 34.425 | 7 | −56.37013 | −0.008 | 0.0004 |
| VASP | r2scan+rvv10 | 600 | Mg1I2 | 34.425 | 31 | −56.37313 | −0.014 | 0.0041 |
| VASP | r2scan+rvv10 (spin) | 500 | Mg2Te2I12 | 41.966 | 4 | −359.17199 |  | 0.0380 |
| VASP | r2scan+rvv10 | 600 | Mg2Te2I12 | 39.559 | 4 | −359.27643 | −0.004 | 0.0014 |
| VASP | r2scan+rvv10 | 600 | Mg2Te2I12 | 39.559 | 13 | −359.29646 | −0.024 | 0.0198 |
| VASP | r2scan+rvv10 | 600 | O1H2 | 650.000 | 1 | −15.06425 | −0.002 | 0.0013 |
| VASP | r2scan+rvv10 | 600 | O1H2 | 650.000 | 1 | −15.06426 | −0.002 | 0.0012 |
| VASP | r2scan+rvv10 | 600 | H1I1 | 975.000 | 1 | −27.42245 | 0.003 | 0.0047 |
| VASP | r2scan+rvv10 | 600 | H1I1 | 975.000 | 1 | −27.42405 | −0.000 | 0.0124 |
| VASP | r2scan+rvv10 (spin) | 500 | Mg1H2O2 | 7.979 | 24 | −31.93443 |  | 0.1479 |
| VASP | r2scan+rvv10 | 600 | Mg1H2O2 | 7.792 | 17 | −31.94850 | 0.012 | 0.0091 |
| VASP | r2scan+rvv10 | 600 | Mg1H2O2 | 7.792 | 80 | −31.94888 | −0.108 | 0.0090 |
